# The removal of an element for S10: In3Ag3N4O16

Its self-consistent runs, the preliminary ones and those for corrections included. Energies and band edges depend on the cutoff and k-points, and different programs and functionals share no zero
| Program | Functional | Cutoff (eV) | Cell | Å³/atom | k-points | Energy (eV) | Pressure (GPa) | Largest force (eV/Å) |
| --- | --- | --- | --- | --- | --- | --- | --- | --- |
| VASP | r2scan+rvv10 (spin) | 500 | In3N4O16 | 14.937 | 10 | −209.37770 |  | 0.6398 |
| VASP | r2scan+rvv10 (spin) | 600 | In3N4O16 | 14.005 | 38 | −209.66875 | −0.002 | 0.0199 |
| VASP | r2scan+rvv10 (spin) | 600 | In3N4O16 | 14.068 | 11 | −209.66775 | −0.009 | 0.0057 |
| VASP | r2scan+rvv10 (spin) | 500 | In3N4O16 | 13.950 | 10 | −207.67180 |  | 2.0425 |
| VASP | r2scan+rvv10 (spin) | 600 | In3N4O16 | 13.843 | 15 | −208.54740 | 0.010 | 0.1291 |
| VASP | r2scan+rvv10 (spin) | 600 | In3N4O16 | 13.487 | 15 | −208.56586 | −0.458 | 0.3487 |
| VASP | r2scan+rvv10 (spin) | 600 | In3N4O16 | 13.376 | 15 | −208.57265 | 0.058 | 0.0385 |
| VASP | r2scan+rvv10 (spin) | 600 | In3N4O16 | 13.145 | 22 | −208.59443 | −0.026 | 0.0245 |
| VASP | r2scan+rvv10 (spin) | 600 | In3N4O16 | 13.239 | 22 | −208.59453 | −0.040 | 0.0171 |
| VASP | r2scan+rvv10 | 500 | In3N4O16 | 14.068 | 10 | −209.17143 |  | 0.9842 |
| VASP | r2scan+rvv10 (spin) | 500 | In3N4O16 | 14.068 | 10 | −209.59346 |  | 0.1104 |
| VASP | r2scan+rvv10 (spin) | 500 | In3N4O16 | 14.068 | 10 | −209.59346 |  | 0.1059 |
| VASP | r2scan+rvv10 (spin) | 600 | In3N4O16 | 14.058 | 41 | −209.66785 | −0.020 | 0.0095 |
| VASP | r2scan+rvv10 | 600 | In3N4O16 | 14.398 | 10 | −209.37734 | 0.004 | 0.0111 |
| VASP | r2scan+rvv10 | 600 | In3N4O16 | 14.391 | 38 | −209.37522 | 0.005 | 0.0049 |
| VASP | r2scan+rvv10 | 600 | In3N4O16 | 14.408 | 74 | −209.37502 | −0.010 | 0.0055 |
| VASP | r2scan+rvv10 | 500 | In3N4O16 | 13.239 | 15 | −207.43676 |  | 1.0259 |
| VASP | r2scan+rvv10 (spin) | 500 | In3N4O16 | 13.239 | 15 | −208.52087 |  | 0.0850 |
| VASP | r2scan+rvv10 (spin) | 500 | In3N4O16 | 13.239 | 15 | −208.52088 |  | 0.0826 |
| VASP | r2scan+rvv10 (spin) | 500 | In3N4O16 | 13.239 | 15 | −208.52951 |  | 0.1052 |
| VASP | r2scan+rvv10 (spin) | 500 | In3N4O16 | 13.239 | 15 | −208.53635 |  | 0.1016 |
| VASP | r2scan+rvv10 (spin) | 500 | In3N4O16 | 13.239 | 15 | −208.53628 |  | 0.1108 |
| VASP | r2scan+rvv10 (spin) | 500 | In3N4O16 | 13.239 | 15 | −208.53635 |  | 0.1008 |
| VASP | r2scan+rvv10 (spin) | 500 | In3N4O16 | 13.239 | 15 | −208.53629 |  | 0.1016 |
| VASP | r2scan+rvv10 (spin) | 500 | In3N4O16 | 13.239 | 15 | −208.52950 |  | 0.1030 |
| VASP | r2scan+rvv10 (spin) | 600 | In3N4O16 | 13.223 | 38 | −208.59467 | 0.005 | 0.0146 |
| VASP | r2scan+rvv10 (spin) | 600 | In3N4O16 | 13.260 | 38 | −208.61705 | 0.000 | 0.0041 |
| VASP | r2scan+rvv10 (spin) | 600 | In3N4O16 | 13.275 | 38 | −208.61029 | −0.025 | 0.0134 |
| VASP | r2scan+rvv10 (spin) | 600 | In3N4O16 | 13.259 | 38 | −208.61093 | −0.002 | 0.0142 |
| VASP | r2scan+rvv10 (spin) | 500 | In3N4O16 | 13.260 | 28 | −208.54130 |  | 0.0738 |
| VASP | r2scan+rvv10 (spin) | 500 | In3N4O16 | 13.260 | 28 | −208.51201 |  | 0.0877 |
| VASP | r2scan+rvv10 (spin) | 500 | In3N4O16 | 13.260 | 28 | −208.51861 |  | 0.0903 |
| VASP | r2scan+rvv10 (spin) | 500 | In3N4O16 | 13.260 | 28 | −208.54136 |  | 0.0745 |
| VASP | r2scan+rvv10 (spin) | 500 | In3N4O16 | 13.260 | 28 | −208.54134 |  | 0.0762 |
| VASP | r2scan+rvv10 (spin) | 500 | In3N4O16 | 13.260 | 28 | −208.54135 |  | 0.0790 |
| VASP | r2scan+rvv10 (spin) | 600 | In3N4O16 | 13.199 | 38 | −208.60285 | −0.069 | 0.0191 |
| VASP | r2scan+rvv10 (spin) | 500 | O8 | 12.975 | 12 | −45.84282 |  | 0.6843 |
| VASP | r2scan+rvv10 (spin) | 600 | O8 | 16.454 | 12 | −46.56323 | 0.071 | 0.0359 |
| VASP | r2scan+rvv10 (spin) | 600 | O8 | 16.398 | 9 | −46.56354 | 0.006 | 0.0043 |
| VASP | r2scan+rvv10 | 500 | O8 | 16.398 | 9 | −40.87206 |  | 0.2183 |
| VASP | r2scan+rvv10 (spin) | 500 | O8 | 16.398 | 9 | −46.54354 |  | 0.1065 |
| VASP | r2scan+rvv10 (spin) | 500 | O8 | 16.398 | 9 | −46.54154 |  | 0.0977 |
| VASP | r2scan+rvv10 (spin) | 500 | O16 | 16.398 | 9 | −93.06997 |  | 0.0946 |
| VASP | r2scan+rvv10 (spin) | 500 | O16 | 16.398 | 10 | −93.08560 |  | 0.0902 |
| VASP | r2scan+rvv10 (spin) | 600 | O8 | 16.398 | 26 | −46.56325 | −0.108 | 0.0046 |
| VASP | r2scan+rvv10 (spin) | 500 | O8 | 12.975 | 24 | −45.84319 |  | 0.6848 |
| VASP | r2scan+rvv10 (spin) | 500 | O8 | 12.975 | 24 | −46.15198 |  | 0.6853 |
| VASP | r2scan+rvv10 (spin) | 500 | O16 | 12.975 | 22 | −92.15458 |  | 0.7489 |
| VASP | r2scan+rvv10 (spin) | 500 | In16O24 | 13.093 | 4 | −570.43758 |  | 0.0326 |
| VASP | r2scan+rvv10 | 600 | In16O24 | 13.003 | 3 | −570.41631 | 0.024 | 0.0049 |
| VASP | r2scan+rvv10 | 600 | In16O24 | 13.003 | 8 | −570.43170 | 0.065 | 0.0064 |
| VASP | r2scan+rvv10 (spin) | 500 | In1N5O14 | 13.765 | 6 | −156.62825 |  | 0.7250 |
| VASP | r2scan+rvv10 | 600 | In1N5O14 | 12.179 | 6 | −156.93611 | −0.081 | 0.0377 |
| VASP | r2scan+rvv10 | 600 | In1N5O14 | 12.186 | 6 | −156.93715 | 0.017 | 0.0090 |
| VASP | r2scan+rvv10 | 600 | In1N5O14 | 12.186 | 18 | −156.93762 | −0.171 | 0.0089 |
| VASP | r2scan+rvv10 (spin) | 600 | In3N4O16 | 13.260 | 38 | −208.61705 | −0.127 | 0.0065 |
